# A shear to the peak of the stress for Rh3Au: GeRh8Au3

Its self-consistent runs, the preliminary ones and those for corrections included. Energies and band edges depend on the program, functional, cutoff and k-points. This build of our DFT code has its own zero of energy, so its totals and levels can't be compared with an earlier build's, and its gaps can differ too
| Program | Functional | Cutoff (eV) | Cell | Å³/atom | k-points | Energy (eV) | Pressure (GPa) | Largest force (eV/Å) |
| --- | --- | --- | --- | --- | --- | --- | --- | --- |
| Our DFT code | r2scan+rvv10 | 500 | Rh18Au6 | 14.499 | 57 | −121.64383 | −0.000 | 0.0001 |
| Our DFT code | r2scan+rvv10 | 500 | Rh18Au6 | 14.496 | 91 | −121.62013 | −0.004 | 0.0009 |
| Our DFT code | r2scan+rvv10 | 500 | Rh18Au6 | 14.496 | 69 | −121.61613 | 0.090 | 0.0002 |
| Our DFT code | r2scan+rvv10 | 500 | Rh18Au6 | 14.641 | 69 | −121.57617 | −2.346 | 0.0003 |
| Our DFT code | r2scan+rvv10 | 500 | Rh18Au6 | 14.641 | 69 | −121.57348 | −2.345 | 0.0011 |
| Our DFT code | r2scan+rvv10 | 500 | Rh18Au6 | 14.641 | 69 | −121.58739 | −2.059 | 0.0007 |
| Our DFT code | r2scan+rvv10 | 500 | Rh18Au6 | 14.504 | 69 | −121.61654 | −0.006 | 0.0006 |
| Our DFT code | r2scan+rvv10 | 500 | Rh18Au6 | 14.503 | 69 | −121.61654 | −0.001 | 0.0006 |
| Our DFT code | r2scan+rvv10 | 500 | Rh18Au6 | 14.524 | 69 | −121.50765 | 0.628 | 0.0009 |
| Our DFT code | r2scan+rvv10 | 500 | Rh18Au6 | 14.570 | 69 | −121.51115 | −0.062 | 0.0004 |
| Our DFT code | r2scan+rvv10 | 500 | Rh18Au6 | 14.567 | 69 | −121.51116 | −0.003 | 0.0008 |
| Our DFT code | r2scan+rvv10 | 500 | Rh18Au6 | 14.651 | 69 | −121.55093 | −1.884 | 0.0009 |
| Our DFT code | r2scan+rvv10 | 500 | Rh18Au6 | 14.513 | 69 | −121.61181 | −0.064 | 0.0011 |
| Our DFT code | r2scan+rvv10 | 500 | Rh18Au6 | 14.507 | 69 | −121.61208 | 0.010 | 0.0004 |
| Our DFT code | r2scan+rvv10 | 500 | Rh18Au6 | 14.508 | 69 | −121.61208 | −0.000 | 0.0004 |
| Our DFT code | r2scan+rvv10 | 500 | Rh18Au6 | 14.535 | 69 | −121.58056 | −0.126 | 0.0019 |
| Our DFT code | r2scan+rvv10 | 500 | Rh18Au6 | 14.525 | 69 | −121.58077 | 0.014 | 0.0010 |
| Our DFT code | r2scan+rvv10 | 500 | Rh18Au6 | 14.526 | 69 | −121.58077 | 0.003 | 0.0009 |
| Our DFT code | r2scan+rvv10 | 500 | Rh18Au6 | 14.609 | 69 | −121.37447 | 0.540 | 0.0015 |
| Our DFT code | r2scan+rvv10 | 500 | Rh18Au6 | 14.648 | 69 | −121.37934 | 0.048 | 0.0002 |
| Our DFT code | r2scan+rvv10 | 500 | Rh18Au6 | 14.652 | 69 | −121.37927 | −0.012 | 0.0018 |
| Our DFT code | r2scan+rvv10 | 500 | Rh18Au6 | 14.610 | 69 | −121.44848 | −0.065 | 0.0012 |
| Our DFT code | r2scan+rvv10 | 500 | Rh18Au6 | 14.605 | 69 | −121.44857 | −0.008 | 0.0004 |
| Our DFT code | r2scan+rvv10 | 500 | Rh18Au6 | 14.695 | 69 | −121.51419 | −2.559 | 0.0011 |
| Our DFT code | r2scan+rvv10 | 500 | Rh18Au6 | 14.537 | 69 | −121.62045 | −0.556 | 0.0016 |
| Our DFT code | r2scan+rvv10 | 500 | Rh18Au6 | 14.494 | 69 | −121.62497 | 0.066 | 0.0004 |
| Our DFT code | r2scan+rvv10 | 500 | Rh18Au6 | 14.498 | 69 | −121.62498 | −0.009 | 0.0019 |
| Our DFT code | r2scan+rvv10 | 500 | Rh18Au6 | 14.497 | 69 | −121.62498 | 0.001 | 0.0015 |
